# Molecular dynamics: survival, melting and thermal motion: MnSnOF6, polymorph S9

The nominal charges in MnSnOF6 are Mn +4, Sn +4, O -2 and F -1.

Heating polymorph S9 at 20 K/ps and zero pressure in the learned potential (288 atoms, classical nuclei, and no surface, so a crystal superheats); ± is the standard error over runs, or half the step between readings if larger
run   mean order stays under 0.25 (K)  all atoms flow (K)  run ended (K)
1     1800                             1800                2000, flowing
2     1840                             1840                2000, flowing
3     1840                             1880                2040, flowing
mean  1827 ± 20                        1840 ± 23

The melt less the crystal, both at 1280 K; ± is from five blocks of 8 ps in all, doubled for their correlation, and leaves out slower swings of the melt, which may not have settled in so short a run
enthalpy, the heat of melting (meV/atom)  119 ± 14
change of volume (Å³/atom)                6.33 ± 0.58

A slab of the crystal beside its melt, which began as a third of the box, 40 ps at each temperature after 4 ps of settling; the rise is between the run's first and last 6 ps, so it misses what melted sooner and can be small where the slab has gone; ± is from the enthalpy's scatter, allowing for its correlation; only growth shows that a run is below the melting point, since a slab can stand this long above it
T (K)  enthalpy's rise (% of the heat of melting)  slab's atoms still in place, steadiest element (%)  melt on the lattice (%)
1030   -8 ± 2                                      100                                                 6 to 7
1160   -17 ± 4                                     100                                                 8 to 6
1290   -9 ± 4                                      94                                                  6 to 6
1420   -8 ± 6                                      80                                                  4 to 5
1550   30 ± 5                                      5                                                   4 to 5
1670   27 ± 5                                      0                                                   6 to 3

Fixed temperatures, 50 ps each; ± is from five blocks; the enthalpy is from the crystal at rest; order is 1 at rest, and falls to 0 in a liquid but also where whole layers slide or groups turn; moves are over the last 40 ps, after settling; relaxed is the last frame at 0 K against the start
T set (K)  found (K)  enthalpy (meV/atom)  V (Å³/atom)     mean order  elements' order  atoms beyond 2 Å, 6 Å (%)  relaxed (meV/atom)
300        299        80.0 ± 0.8           14.981 ± 0.008  0.95        0.89 to 0.99     0, 0                       2.3
575        573        150.7 ± 0.2          15.028 ± 0.018  0.90        0.85 to 0.98     0, 0                       3.0
850        842        220.9 ± 1.3          15.142 ± 0.013  0.85        0.81 to 0.96     0, 0                       1.8
1150       1152       303.2 ± 2.5          15.248 ± 0.018  0.76        0.71 to 0.94     1, 0                       1.9
1425       1446       387.4 ± 7.1          15.443 ± 0.059  0.69        0.62 to 0.91     1, 0                       1.9

Straight lines through the runs set at 300, 575, 850, 1150 and 1425 K, against the temperatures found
volume expansion (10⁻⁶/K)  26 ± 3
heat capacity (k/atom)     3.10 ± 0.06

Motion with no defects put in: the thermal factor B at 300 K, which is 8π² times an atom's variance along one direction, among those that kept to one site; and the moves from start to end of 40 ps at 1425 K; D is an upper limit where under two atoms went 6 Å
element  B (Å²)                  atoms in B  atoms beyond 2 Å  beyond 6 Å  D (cm²/s)
O        under four kept a site  0           2 of 32           0           not resolved
F        1.66 ± 0.02             192         0 of 192          0           not resolved
Mn       0.61 ± 0.01             32          0 of 32           0           not resolved
Sn       0.51 ± 0.01             32          0 of 32           0           not resolved

Configurations for which the potential warned that its answers are less reliable, which the errors here leave out
in                        share (%)
the runs beside the melt  45

Wall time and hardware
Molecular dynamics (heating, beside the melt, fixed temperatures) in the learned potential, 288 to 864 atoms, 426784 configurations: 1441 s on one NVIDIA H100 shared with up to 1 other run
